# Excerpts of the magnetic runs: MnVFeCl8 (part 4 of 4)

These runs are our DFT code's, and start from VASP's structure. Unless another functional is named they are based on r²SCAN, with a Hubbard U where the polymorph has one.

The nominal charges in MnVFeCl8 are Mn +2, V +4, Fe +2 and Cl -1.

Occupation-matrix control in r²SCAN+U, polymorph S81, Mn with 5 electrons: 5 of 5 starts converged (the shell has 1 high-spin filling), and the lowest 5 are listed
start                        above lowest (eV an ion)  gap (eV)  moments (μB)
↑ z2 xz yz x2-y2 xy, ↓ none  0.0000                    1.74      Cl |m| 0.00 to 0.15 V |m| 1.79 to 1.79 Mn |m| 4.48 to 4.48 Fe |m| 4.06 to 4.06
↑ xz yz x2-y2 xy, ↓ xy       1.9274                    1.20      Cl |m| 0.04 to 0.15 V |m| 1.79 to 1.79 Mn |m| 2.77 to 2.77 Fe |m| 4.05 to 4.05
↑ xz yz x2-y2 xy, ↓ xz       2.3728                    0.82      Cl |m| 0.05 to 0.16 V |m| 1.79 to 1.79 Mn |m| 2.81 to 2.81 Fe |m| 4.06 to 4.06
↑ xz yz xy, ↓ yz xy          3.4536                    1.44      Cl |m| 0.03 to 0.13 V |m| 1.80 to 1.80 Mn |m| 0.97 to 0.97 Fe |m| 4.05 to 4.05
↑ xz yz xy, ↓ xz xy          3.4544                    1.45      Cl |m| 0.03 to 0.13 V |m| 1.79 to 1.79 Mn |m| 0.97 to 0.97 Fe |m| 4.05 to 4.05

Occupation-matrix control in r²SCAN+U, polymorph S81, Fe with 6 electrons: 9 of 9 starts converged (the shell has 5 high-spin fillings), and the lowest 9 are listed
start                         above lowest (eV an ion)  gap (eV)  moments (μB)
↑ z2 xz yz x2-y2 xy, ↓ x2-y2  0.0000                    1.74      Cl |m| 0.00 to 0.15 V |m| 1.79 to 1.79 Mn |m| 4.48 to 4.48 Fe |m| 4.06 to 4.06
↑ z2 xz yz x2-y2 xy, ↓ z2     0.0000                    1.74      Cl |m| 0.00 to 0.16 V |m| 1.79 to 1.79 Mn |m| 4.48 to 4.48 Fe |m| 4.06 to 4.06
↑ z2 xz yz x2-y2 xy, ↓ xy     0.7533                    0.00      V |m| 1.79 to 1.79 Mn |m| 4.36 to 4.36 Fe |m| 3.39 to 3.39
↑ z2 xz yz x2-y2 xy, ↓ xz     0.7851                    0.00      Cl |m| 0.02 to 0.10 V |m| 1.79 to 1.79 Mn |m| 4.38 to 4.38 Fe |m| 3.36 to 3.36
↑ z2 xz yz x2-y2 xy, ↓ yz     0.7894                    0.01      Cl |m| 0.02 to 0.10 V |m| 1.79 to 1.79 Mn |m| 4.38 to 4.38 Fe |m| 3.36 to 3.36
↑ xz yz xy, ↓ xz yz xy        1.6349                    0.95      V |m| 1.79 to 1.79 Mn |m| 4.47 to 4.47 Fe |m| 1.20 to 1.20
↑ xz x2-y2 xy, ↓ xz x2-y2 xy  1.6349                    0.95      V |m| 1.79 to 1.79 Mn |m| 4.47 to 4.47 Fe |m| 1.21 to 1.21
↑ xz yz x2-y2 xy, ↓ yz xy     1.9559                    0.33      Cl |m| 0.02 to 0.10 V |m| 1.79 to 1.79 Mn |m| 4.45 to 4.45 Fe |m| 1.50 to 1.50
↑ xz yz x2-y2 xy, ↓ xz xy     1.9579                    0.32      Cl |m| 0.02 to 0.10 V |m| 1.79 to 1.79 Mn |m| 4.45 to 4.45 Fe |m| 1.50 to 1.50

U-ramping in r²SCAN+U, polymorph S81
share of U  E (eV)        gap (eV)
0           -79962.53241  0.299
0.1         -79960.81101  0.5
0.2         -79959.11432  0.686
0.4         -79955.79434  1.023
0.6         -79952.5712   1.351
0.8         -79949.44344  1.632
1           -79946.40927  1.739

The routes to the ground state at that U, polymorph S81. Each is named for its start, which the run is free to leave. The fillings tried have the nominal charge's count of electrons, or one within an electron of it. Where none of them beat the state that the search began with, an element's lowest filling is that state's
route                          E (eV)        gap (eV)  moments (μB)
lowest of all                  -79946.58757  1.88      Cl |m| 0.01 to 0.12 V -1.80,+1.80,+1.80,-1.80 Mn +4.47,-4.47,-4.47,+4.47 Fe -4.04,+4.04,+4.04,-4.04
each element's lowest filling  -79946.40927  1.739     Cl |m| 0.00 to 0.15 V +1.79,+1.79,+1.79,+1.79 Mn +4.48,+4.48,+4.48,+4.48 Fe +4.06,+4.06,+4.06,+4.06
Our code's search              -79946.58757  1.88      Cl |m| 0.01 to 0.12 V -1.80,+1.80,+1.80,-1.80 Mn +4.47,-4.47,-4.47,+4.47 Fe -4.04,+4.04,+4.04,-4.04
U-ramping                      -79946.40927  1.739     Cl |m| 0.00 to 0.16 V +1.79,+1.79,+1.79,+1.79 Mn +4.48,+4.48,+4.48,+4.48 Fe +4.06,+4.06,+4.06,+4.06

Unlike fillings after relaxation of the cell and atoms in r²SCAN+U+D4, polymorph S81. The spin orders are calculated on filling 1
state      atoms  volume (Å³ an atom)  space group  E (eV)        gap (eV)  moments (μB)
filling 1  44     23.976               P2/c         -79950.59152  1.797     Cl |m| 0.01 to 0.15 V +1.82,+1.82,+1.82,+1.82 Mn +4.50,+4.50,+4.50,+4.50 Fe +4.08,+4.08,+4.08,+4.08
filling 2  44     23.897               P2/c         -79947.99753  1.792     Cl |m| 0.02 to 0.15 V +0.00,+0.00,+0.00,+0.00 Mn +4.50,+4.50,+4.50,+4.50 Fe +4.08,+4.08,+4.08,+4.08
filling 3  44     24.042               P2/c         -79949.73453  1.754     Cl |m| 0.01 to 0.15 V +1.82,+1.82,+1.82,+1.82 Mn +4.46,+4.46,+4.46,+4.46 Fe +4.07,+4.07,+4.07,+4.07

The same in HSE06+D4, polymorph S81
state      E (eV)        gap (eV)  moments (μB)
filling 1  -79786.03584  2.221     Cl |m| 0.01 to 0.17 V +1.76,+1.76,+1.76,+1.76 Mn +4.49,+4.49,+4.49,+4.49 Fe +4.09,+4.09,+4.09,+4.09
filling 3  -79785.87358  2.251     Cl |m| 0.01 to 0.17 V +1.76,+1.76,+1.76,+1.76 Mn +4.45,+4.45,+4.45,+4.45 Fe +4.08,+4.08,+4.08,+4.08
filling 2  -79784.05001  2.1       Cl |m| 0.03 to 0.17 V +0.01,+0.01,+0.01,+0.01 Mn +4.48,+4.48,+4.48,+4.48 Fe +4.08,+4.08,+4.08,+4.08

The primitive cell to which the supercells and wavevectors below refer, and its spins, polymorph S81
a =   6.1713  -0.0004  -0.0002  (Å; length 6.171)
b =  -0.0005   7.3008  -0.0009  (Å; length 7.301)
c =   2.0479  -0.0030  23.4146  (Å; length 23.504)
element  fractional position   moment (μB)
V        0.8736 0.0027 0.3747  +1.82
V        0.1270 0.9982 0.6251  +1.82
V        0.3739 0.9984 0.8748  +1.82
V        0.6268 0.0021 0.1252  +1.82
Mn       0.6274 0.2639 0.6255  +4.50
Mn       0.3729 0.7369 0.3745  +4.50
Mn       0.1273 0.7366 0.1256  +4.50
Mn       0.8737 0.2641 0.8745  +4.50
Fe       0.6270 0.7356 0.6247  +4.08
Fe       0.3740 0.2652 0.3751  +4.08
Fe       0.1266 0.2648 0.1248  +4.08
Fe       0.8741 0.7358 0.8752  +4.08

Collinear spin orders in r²SCAN+U, polymorph S81: the lowest 14 of 34, each against parallel spins in its own supercell (rows of the matrix on the primitive cell)
supercell    spins                     above parallel (meV a primitive cell)  gap (eV)
100/010/001  udduduududdu              -143.253                               1.98
100/010/001  uuuuuuuudddd              -140.722                               1.93
100/010/001  uduuduuuuddd              -140.463                               1.96
100/010/001  uuuduududdud              -140.434                               1.96
100/010/001  ududduduudud              -140.173                               2.05
100/010/001  uudduudddduu              -137.637                               1.97
100/010/001  ududduududdu              -101.153                               1.98
100/010/001  udududduudud              -92.509                                1.98
110/020/001  ddudududduduuduududuudud  -91.174                                2.03
100/010/001  uudduuuudduu              -88.201                                1.91
100/020/001  duuduudduuduuddudduddddd  -86.803                                1.91
110/020/001  udduduududddudduddddduuu  -84.070                                1.89
110/020/001  uududduuduuuddududddduuu  -73.432                                1.89
100/020/001  dddduduududduuuududdduuu  -70.651                                1.99

The order that is called the lowest from here on, polymorph S81
udduduududdu in 100/010/001

Heisenberg fit, E = −Σ J s·s′ over pairs of unit spins within 7.0 Å, polymorph S81: 34 orders, rms energy 80.860 meV, rms miss of an order that is left out 5.294 meV
pair   distance (Å)  pairs a cell  J (meV)         error (meV)
Fe–Fe  6.17–6.17     4             -0.429          0.189
Fe–Fe  6.20–6.21     2             not determined
Fe–Mn  3.44–3.44     4             -7.143          0.218
Fe–Mn  3.86–3.86     4             -2.412          0.215
Fe–Mn  6.22–6.22     4             -0.232          0.152
Fe–V   3.63–3.64     8             -3.438          0.138
Fe–V   6.20–6.21     8             -0.239          0.131
Fe–V   6.25–6.25     8             -0.152          0.101
Mn–Mn  6.17–6.17     6             -0.059          0.168
Mn–V   3.64–3.65     8             1.540           0.117
Mn–V   6.18–6.19     8             0.039           0.116
Mn–V   6.24–6.25     6             -0.186          0.140
Mn–V   6.26–6.26     2             not determined
V–V    6.17–6.19     6             -0.266          0.176
V–V    6.22–6.22     2             not determined

Our DFT code, HSE06, polymorph S81, the lowest order, run in supercell 100/010/001
Crystal: 44 atoms, lattice volume = 1054.947 Å³
Magnetization: 0.0000 μB (200.0000 up, 200.0000 down)
Absolute magnetization: 47.6291 μB (∫|ρ↑−ρ↓|, with the PAW one-centre terms)
E sigma→0 (E₀):  -79777.466812 eV

Our DFT code, HSE06, polymorph S81, a rival (uuuuuuuudddd in 100/010/001), run in supercell 100/010/001
Crystal: 44 atoms, lattice volume = 1054.947 Å³
Magnetization: 8.0000 μB (204.0000 up, 196.0000 down)
Absolute magnetization: 47.6509 μB (∫|ρ↑−ρ↓|, with the PAW one-centre terms)
E sigma→0 (E₀):  -79777.464999 eV

That rival above the lowest order, polymorph S81. It is the closest among the orders that fit one supercell with the lowest, kept their moments before the hybrid and differ from it in the fitted pairs' alignments. The hybrid's difference is rounded to a hundredth of a meV
functional  meV a primitive cell
r²SCAN+U    2.531
HSE06       1.810

Classical Monte Carlo on the fitted couplings, without anisotropy, polymorph S81. Those that aren't determined keep the damped fit's own values. The order parameter m is the root of the spins' share in their strongest wavevector, and the other columns are the largest cell's. χ is from the net moment's mean square with nothing subtracted, so in a cell with a net moment it grows with the cell
T (K)  m, 576 spins  m, 1152 spins  m, 2880 spins  C (k_B a spin)  χ (μB/T a spin)  net moment / saturation  wavevector
4.77   0.909         0.906          0.920          0.99            0.0468           0.005                    0 0 0
5.9    0.876         0.876          0.901          1.12            0.0514           0.006                    0 0 0
7.83   0.833         0.864          0.862          1.18            0.0566           0.007                    0 0 0
10     0.787         0.826          0.823          1.14            0.0529           0.008                    0 0 0
12.8   0.711         0.751          0.762          1.21            0.0545           0.009                    0 0 0
17.1   0.624         0.612          0.633          1.29            0.0635           0.011                    0 0 0
21.1   0.549         0.517          0.500          1.62            0.073            0.013                    0 0 0
28     0.365         0.291          0.206          1.15            0.052            0.013                    0.083 0 0
37.1   0.287         0.218          0.149          0.65            0.0394           0.013                    0.083 0 0
49.3   0.254         0.191          0.127          0.41            0.0282           0.012                    0.083 0 0.5

Peaks in that Monte Carlo, polymorph S81
spins  peak of m's variance (K)  maximum of smoothed C (K)  its height (k_B a spin)
576    13.66                     24.3                       1.56
1152   17.0                      22.6                       1.56
2880   15.83                     22.6                       1.72
peak of m's variance for 8 sets of couplings drawn from the fit's errors, each cooled through half as many temperatures, 576 spins (K): 12.28, 6.54, 9.58, 16.79, 8.02, 16.46, 11.03, 26.81
their standard deviation (K): 6.53
m at the lowest temperature (1.43 K), from the smallest cell to the largest: 0.964, 0.973, 0.975
the largest cell's strongest wavevector at the 37 temperatures below the peak: 0 0 0 at 37
its highest m there: 0.976

The lowest order after its own relaxation in r²SCAN+U+D4, polymorph S81
state         atoms  volume (Å³ an atom)  space group  E (eV)        gap (eV)  moments (μB)
lowest order  44     23.902               P2/c         -79950.74867  1.903     Cl |m| 0.02 to 0.12 V +1.83,-1.83,-1.83,+1.83 Mn -4.48,+4.48,+4.48,-4.48 Fe +4.06,-4.06,-4.06,+4.06


Our DFT code, the lowest of the runs with spin–orbit coupling, polymorph S81. Fully relativistic potentials give this energy a zero of its own.
  R²SCAN+U gives a shell that isn't half full too little orbital moment, in an f shell by several times, so its orbital and total
  moments here are unreliable
Magnetization: |M| = 0.0000 μB,  M = (+0.0000, -0.0000, -0.0000) μB
E sigma→0 (E₀):  -79922.507370 eV
--- Hubbard shell moments (per corrected site; Tr N in electrons; μ in μ_B) ---
  shell 0 (V): Tr N=3.2573  μ_S=(+0.0000, +2.1199, -0.0000)  μ_L=(-0.0002, -0.0370, -0.0000)  μ=(-0.0002, +2.0829, -0.0000)
  shell 1 (V): Tr N=3.2573  μ_S=(-0.0000, -2.1199, +0.0000)  μ_L=(+0.0002, +0.0370, +0.0000)  μ=(+0.0002, -2.0829, +0.0000)
  shell 2 (V): Tr N=3.2573  μ_S=(+0.0000, -2.1199, -0.0000)  μ_L=(-0.0002, +0.0370, -0.0000)  μ=(-0.0002, -2.0829, -0.0000)
  shell 3 (V): Tr N=3.2573  μ_S=(-0.0000, +2.1199, +0.0000)  μ_L=(+0.0002, -0.0370, +0.0000)  μ=(+0.0002, +2.0829, +0.0000)
  shell 4 (Mn): Tr N=5.2198  μ_S=(+0.0000, -4.7404, +0.0000)  μ_L=(-0.0000, -0.0022, +0.0000)  μ=(-0.0000, -4.7426, +0.0000)
  (the other shells' lines are left out)



Our DFT code, high-frequency dielectric tensor by linear response in HSE06, polymorph S81, and the hybrid's share of exact exchange
  3.732   -0.000   -0.089
 -0.000    3.843    0.000
 -0.089    0.000    3.016
3 / trace = 3 / 10.592 = 0.283
Our DFT code warned that the k-mesh looks too coarse for this response.

On the structure relaxed in r2SCAN+EpsX+D4, polymorph S81 (44 atoms, P2/c, 23.315 Å³ an atom). The gaps are between the points of a coarse k-mesh, and so are upper limits
method and order                E (eV)        gap (eV)  net moment (μB)  moments (μB)
r2SCAN+EpsX+D4, lowest order    -79947.47562  3.948     0.0              Cl |m| 0.00 to 0.11 V +1.76,-1.76,-1.76,+1.76 Mn -4.51,+4.51,+4.51,-4.51 Fe +4.15,-4.15,-4.15,+4.15
r2SCAN+EpsX+D4, parallel spins  -79947.32955  3.937     48.0             Cl |m| 0.01 to 0.16 V +1.75,+1.75,+1.75,+1.75 Mn +4.51,+4.51,+4.51,+4.51 Fe +4.17,+4.17,+4.17,+4.17
HSE06+D4, lowest order          -79786.53514  2.248     0.0              Cl |m| 0.00 to 0.11 V +1.73,-1.73,-1.73,+1.73 Mn -4.45,+4.45,+4.45,-4.45 Fe +4.04,-4.04,-4.04,+4.04

The lowest order's own cell after that relaxation, and its moments over 0.3 μB, polymorph S81
a =   6.0868  -0.0000   0.0002  (Å; length 6.087)
b =  -0.0000   7.2394  -0.0000  (Å; length 7.239)
c =   2.0212  -0.0000  23.2812  (Å; length 23.369)
element  fractional position   moment (μB)
V        0.8738 0.0022 0.3748  +1.75
V        0.1269 0.9985 0.6252  -1.75
V        0.3739 0.9985 0.8748  -1.75
V        0.6269 0.0022 0.1252  +1.75
Mn       0.6273 0.2653 0.6256  -4.51
Mn       0.3734 0.7354 0.3744  +4.51
Mn       0.1273 0.7354 0.1256  +4.51
Mn       0.8735 0.2653 0.8744  -4.51
Fe       0.6266 0.7321 0.6248  +4.15
Fe       0.3741 0.2686 0.3752  -4.15
Fe       0.1265 0.2686 0.1247  -4.15
Fe       0.8742 0.7321 0.8752  +4.15

Starting structure, polymorph S82, as r²SCAN+rVV10 relaxed it
atoms  volume (Å³ an atom)
44     23.024

Our DFT code, linear response in r²SCAN+U, polymorph S82, in a first state, with U in = Fe 4.0 eV, Mn 4.0 eV, V 4.0 eV, cell repeated 2×1×1
Crystal: 88 atoms, lattice volume = 2026.088 Å³
V (atom 32 and its equivalents): n₀ = 3.2918, χ₀ = -0.2851 eV⁻¹, χ = -0.1305 eV⁻¹, U = 4.157 eV
V (atom 33 and its equivalents): n₀ = 3.2917, χ₀ = -0.2852 eV⁻¹, χ = -0.1305 eV⁻¹, U = 4.158 eV
V (atom 34 and its equivalents): n₀ = 3.2914, χ₀ = -0.2856 eV⁻¹, χ = -0.1305 eV⁻¹, U = 4.159 eV
V (atom 35 and its equivalents): n₀ = 3.2916, χ₀ = -0.2855 eV⁻¹, χ = -0.1305 eV⁻¹, U = 4.159 eV
Mn (atom 36 and its equivalents): n₀ = 5.2077, χ₀ = -0.0476 eV⁻¹, χ = -0.0421 eV⁻¹, U = 2.698 eV
Mn (atom 37 and its equivalents): n₀ = 5.2073, χ₀ = -0.0474 eV⁻¹, χ = -0.0421 eV⁻¹, U = 2.694 eV
Mn (atom 38 and its equivalents): n₀ = 5.2083, χ₀ = -0.0477 eV⁻¹, χ = -0.0422 eV⁻¹, U = 2.705 eV
Mn (atom 39 and its equivalents): n₀ = 5.2080, χ₀ = -0.0476 eV⁻¹, χ = -0.0422 eV⁻¹, U = 2.703 eV
Fe (atom 40 and its equivalents): n₀ = 5.8428, χ₀ = -0.2598 eV⁻¹, χ = -0.1275 eV⁻¹, U = 3.994 eV
Fe (atom 41 and its equivalents): n₀ = 5.8425, χ₀ = -0.2596 eV⁻¹, χ = -0.1275 eV⁻¹, U = 3.993 eV
Fe (atom 42 and its equivalents): n₀ = 5.8428, χ₀ = -0.2599 eV⁻¹, χ = -0.1275 eV⁻¹, U = 3.996 eV
Fe (atom 43 and its equivalents): n₀ = 5.8426, χ₀ = -0.2598 eV⁻¹, χ = -0.1275 eV⁻¹, U = 3.995 eV

Our DFT code, linear response in r²SCAN+U, polymorph S82, in the lowest state of the search below, with U in = Fe 3.99 eV, Mn 2.7 eV, V 4.16 eV, cell repeated 2×1×1
Crystal: 88 atoms, lattice volume = 2026.088 Å³
V (atom 32 and its equivalents): n₀ = 3.2853, χ₀ = -0.2830 eV⁻¹, χ = -0.1300 eV⁻¹, U = 4.156 eV
V (atom 33 and its equivalents): n₀ = 3.2852, χ₀ = -0.2831 eV⁻¹, χ = -0.1301 eV⁻¹, U = 4.156 eV
V (atom 34 and its equivalents): n₀ = 3.2849, χ₀ = -0.2835 eV⁻¹, χ = -0.1301 eV⁻¹, U = 4.157 eV
V (atom 35 and its equivalents): n₀ = 3.2851, χ₀ = -0.2833 eV⁻¹, χ = -0.1301 eV⁻¹, U = 4.157 eV
Mn (atom 36 and its equivalents): n₀ = 5.2327, χ₀ = -0.0560 eV⁻¹, χ = -0.0483 eV⁻¹, U = 2.870 eV
Mn (atom 37 and its equivalents): n₀ = 5.2323, χ₀ = -0.0559 eV⁻¹, χ = -0.0482 eV⁻¹, U = 2.866 eV
Mn (atom 38 and its equivalents): n₀ = 5.2333, χ₀ = -0.0562 eV⁻¹, χ = -0.0484 eV⁻¹, U = 2.877 eV
Mn (atom 39 and its equivalents): n₀ = 5.2330, χ₀ = -0.0561 eV⁻¹, χ = -0.0483 eV⁻¹, U = 2.874 eV
Fe (atom 40 and its equivalents): n₀ = 5.8430, χ₀ = -0.2599 eV⁻¹, χ = -0.1275 eV⁻¹, U = 3.997 eV
Fe (atom 41 and its equivalents): n₀ = 5.8428, χ₀ = -0.2597 eV⁻¹, χ = -0.1274 eV⁻¹, U = 3.996 eV
Fe (atom 42 and its equivalents): n₀ = 5.8431, χ₀ = -0.2600 eV⁻¹, χ = -0.1275 eV⁻¹, U = 3.997 eV
Fe (atom 43 and its equivalents): n₀ = 5.8428, χ₀ = -0.2599 eV⁻¹, χ = -0.1275 eV⁻¹, U = 3.996 eV

U by element, polymorph S82. The U used comes from the state before the last search, as the mean over that element's sites, and the last column is how far it moves when recalculated in that search's lowest state
element  U used (eV)  from             change (eV)
Fe       3.99         linear response  0.01
Mn       2.7          linear response  0.17
V        4.16         linear response  0.0

Occupation-matrix control in r²SCAN+U, polymorph S82, V with 2 electrons: 12 of 12 starts converged (the shell has 10 high-spin fillings), and the lowest 10 are listed
start               above lowest (eV an ion)  gap (eV)  moments (μB)
↑ xz yz, ↓ none     0.0000                    1.74      Cl |m| 0.00 to 0.16 V |m| 1.79 to 1.79 Mn |m| 4.48 to 4.48 Fe |m| 4.06 to 4.06
↑ x2-y2 xy, ↓ none  0.0000                    1.74      Cl |m| 0.00 to 0.16 V |m| 1.79 to 1.79 Mn |m| 4.48 to 4.48 Fe |m| 4.06 to 4.06
↑ yz x2-y2, ↓ none  0.0000                    1.74      Cl |m| 0.00 to 0.16 V |m| 1.79 to 1.79 Mn |m| 4.48 to 4.48 Fe |m| 4.06 to 4.06
↑ xz x2-y2, ↓ none  0.0000                    1.74      Cl |m| 0.00 to 0.16 V |m| 1.79 to 1.79 Mn |m| 4.48 to 4.48 Fe |m| 4.06 to 4.06
↑ xz xy, ↓ none     0.2559                    1.73      Cl |m| 0.00 to 0.16 V |m| 1.78 to 1.78 Mn |m| 4.47 to 4.48 Fe |m| 4.05 to 4.06
↑ yz xy, ↓ none     0.2594                    1.69      Cl |m| 0.00 to 0.16 V |m| 1.78 to 1.78 Mn |m| 4.47 to 4.48 Fe |m| 4.06 to 4.06
↑ yz, ↓ yz          0.6373                    1.73      Cl |m| 0.02 to 0.16 V |m| 0.00 to 0.00 Mn |m| 4.47 to 4.48 Fe |m| 4.05 to 4.06
↑ z2 xy, ↓ none     1.5260                    1.29      Cl |m| 0.02 to 0.15 V |m| 1.71 to 1.71 Mn |m| 4.47 to 4.47 Fe |m| 4.05 to 4.05
↑ z2 yz, ↓ none     1.5374                    1.00      Cl |m| 0.01 to 0.16 V |m| 1.71 to 1.71 Mn |m| 4.47 to 4.48 Fe |m| 4.06 to 4.06
↑ z2 xz, ↓ none     1.5439                    1.00      Cl |m| 0.01 to 0.16 V |m| 1.71 to 1.71 Mn |m| 4.47 to 4.48 Fe |m| 4.06 to 4.06

Occupation-matrix control in r²SCAN+U, polymorph S82, Mn with 5 electrons: 5 of 5 starts converged (the shell has 1 high-spin filling), and the lowest 5 are listed
start                        above lowest (eV an ion)  gap (eV)  moments (μB)
↑ z2 xz yz x2-y2 xy, ↓ none  0.0000                    1.74      Cl |m| 0.00 to 0.16 V |m| 1.79 to 1.79 Mn |m| 4.48 to 4.48 Fe |m| 4.06 to 4.06
↑ xz yz x2-y2 xy, ↓ xy       1.9284                    1.22      Cl |m| 0.04 to 0.15 V |m| 1.79 to 1.80 Mn |m| 2.77 to 2.77 Fe |m| 4.05 to 4.05
↑ xz yz x2-y2 xy, ↓ xz       2.3751                    0.82      Cl |m| 0.05 to 0.16 V |m| 1.79 to 1.79 Mn |m| 2.81 to 2.81 Fe |m| 4.06 to 4.06
↑ xz yz xy, ↓ yz xy          3.4507                    1.45      Cl |m| 0.03 to 0.13 V |m| 1.80 to 1.80 Mn |m| 0.97 to 0.97 Fe |m| 4.05 to 4.05
↑ xz yz xy, ↓ xz xy          3.4517                    1.46      Cl |m| 0.03 to 0.13 V |m| 1.80 to 1.80 Mn |m| 0.97 to 0.97 Fe |m| 4.05 to 4.05

Occupation-matrix control in r²SCAN+U, polymorph S82, Fe with 6 electrons: 9 of 9 starts converged (the shell has 5 high-spin fillings), and the lowest 9 are listed
start                         above lowest (eV an ion)  gap (eV)  moments (μB)
↑ z2 xz yz x2-y2 xy, ↓ x2-y2  0.0000                    1.74      Cl |m| 0.00 to 0.16 V |m| 1.79 to 1.79 Mn |m| 4.48 to 4.48 Fe |m| 4.06 to 4.06
↑ z2 xz yz x2-y2 xy, ↓ z2     0.0000                    1.74      Cl |m| 0.00 to 0.16 V |m| 1.79 to 1.79 Mn |m| 4.48 to 4.48 Fe |m| 4.06 to 4.06
↑ z2 xz yz x2-y2 xy, ↓ xy     0.7705                    0.00      V |m| 1.78 to 1.79 Mn |m| 4.36 to 4.37 Fe |m| 3.39 to 3.39
↑ z2 xz yz x2-y2 xy, ↓ xz     0.7927                    0.02      Cl |m| 0.02 to 0.11 V |m| 1.78 to 1.79 Mn |m| 4.38 to 4.38 Fe |m| 3.35 to 3.35
↑ z2 xz yz x2-y2 xy, ↓ yz     0.7961                    0.01      Cl |m| 0.02 to 0.11 V |m| 1.79 to 1.79 Mn |m| 4.38 to 4.38 Fe |m| 3.35 to 3.36
↑ xz x2-y2 xy, ↓ xz x2-y2 xy  1.1969                    0.96      Cl |m| 0.01 to 0.12 V |m| 1.79 to 1.80 Mn |m| 4.47 to 4.47 Fe |m| 1.31 to 4.04
↑ xz yz xy, ↓ xz yz xy        1.6328                    0.97      V |m| 1.79 to 1.79 Mn |m| 4.47 to 4.48 Fe |m| 1.21 to 1.21
↑ xz yz x2-y2 xy, ↓ yz xy     1.9531                    0.30      Cl |m| 0.02 to 0.10 V |m| 1.79 to 1.79 Mn |m| 4.45 to 4.46 Fe |m| 1.50 to 1.50
↑ xz yz x2-y2 xy, ↓ xz xy     1.9551                    0.29      Cl |m| 0.02 to 0.10 V |m| 1.79 to 1.79 Mn |m| 4.45 to 4.46 Fe |m| 1.50 to 1.50

U-ramping in r²SCAN+U, polymorph S82
share of U  E (eV)        gap (eV)
0           -79962.53577  0.315
0.1         -79955.64806  0.384
0.2         -79953.73674  0.429
0.4         -79950.01814  0.49
0.6         -79946.42318  0.502
0.8         -79942.94949  0.457
1           -79939.60682  0.339

The routes to the ground state at that U, polymorph S82. Each is named for its start, which the run is free to leave. The fillings tried have the nominal charge's count of electrons, or one within an electron of it. Where none of them beat the state that the search began with, an element's lowest filling is that state's
route                          E (eV)        gap (eV)  moments (μB)
lowest of all                  -79946.58404  1.864     Cl |m| 0.01 to 0.12 V +1.80,+1.80,-1.80,+1.80 Mn +4.47,+4.47,-4.47,+4.47 Fe -4.04,-4.04,-4.04,+4.04
each element's lowest filling  -79946.41035  1.74      Cl |m| 0.00 to 0.16 V +1.79,+1.79,+1.79,+1.79 Mn +4.48,+4.48,+4.48,+4.48 Fe +4.06,+4.06,+4.06,+4.06
Our code's search              -79946.58404  1.864     Cl |m| 0.01 to 0.12 V +1.80,+1.80,-1.80,+1.80 Mn +4.47,+4.47,-4.47,+4.47 Fe -4.04,-4.04,-4.04,+4.04
U-ramping                      -79939.60682  0.339     V +1.80,+1.80,+1.80,+1.79 Mn +4.47,+4.47,+4.47,+4.47 Fe +1.46,+1.45,+1.45,+1.44

Unlike fillings after relaxation of the cell and atoms in r²SCAN+U+D4, polymorph S82. The spin orders are calculated on filling 1
state      atoms  volume (Å³ an atom)  space group  E (eV)        gap (eV)  moments (μB)
filling 1  44     23.986               P1           -79950.59107  1.8       Cl |m| 0.01 to 0.15 V +1.82,+1.82,+1.82,+1.82 Mn +4.50,+4.50,+4.50,+4.50 Fe +4.08,+4.08,+4.08,+4.08
filling 2  44     23.907               P1           -79947.99569  1.789     Cl |m| 0.02 to 0.15 V +0.00,+0.00,+0.00,+0.00 Mn +4.50,+4.50,+4.50,+4.50 Fe +4.08,+4.08,+4.08,+4.08
filling 3  44     24.042               P1           -79949.72873  1.754     Cl |m| 0.01 to 0.16 V +1.82,+1.82,+1.82,+1.82 Mn +4.47,+4.47,+4.46,+4.46 Fe +4.07,+4.07,+4.07,+4.07

The same in HSE06+D4, polymorph S82
state      E (eV)        gap (eV)  moments (μB)
filling 1  -79786.04418  2.224     Cl |m| 0.01 to 0.17 V +1.76,+1.76,+1.76,+1.76 Mn +4.49,+4.49,+4.49,+4.49 Fe +4.09,+4.09,+4.09,+4.09
filling 3  -79785.87557  2.264     Cl |m| 0.01 to 0.17 V +1.76,+1.76,+1.76,+1.76 Mn +4.45,+4.46,+4.45,+4.45 Fe +4.08,+4.08,+4.08,+4.08
filling 2  -79784.05833  2.103     Cl |m| 0.03 to 0.17 V +0.01,+0.01,+0.01,+0.01 Mn +4.48,+4.48,+4.48,+4.48 Fe +4.08,+4.08,+4.08,+4.08

The primitive cell to which the supercells and wavevectors below refer, and its spins, polymorph S82
a =   6.1674  -0.0003   0.0030  (Å; length 6.167)
b =   0.0124   7.2962   0.0003  (Å; length 7.296)
c =   2.0784   0.0022  23.4547  (Å; length 23.547)
element  fractional position   moment (μB)
V        0.2880 0.5416 0.7493  +1.82
V        0.8724 0.5411 0.9991  +1.82
V        0.1257 0.5437 0.2492  +1.82
V        0.7039 0.5404 0.4994  +1.82
Mn       0.2036 0.2741 0.4998  +4.50
Mn       0.7883 0.2755 0.7492  +4.50
Mn       0.6254 0.8100 0.2492  +4.50
Mn       0.3733 0.2749 0.9987  +4.50
Fe       0.7876 0.8049 0.7492  +4.08
Fe       0.2037 0.8034 0.4992  +4.08
Fe       0.3715 0.8040 0.9993  +4.08
Fe       0.6264 0.2810 0.2492  +4.08

Collinear spin orders in r²SCAN+U, polymorph S82: the lowest 14 of 33, each against parallel spins in its own supercell (rows of the matrix on the primitive cell)
supercell    spins                     above parallel (meV a primitive cell)  gap (eV)
100/010/001  uuuuuuuudddd              -141.248                               1.94
100/010/001  ududduudduud              -139.275                               2.04
100/010/001  udddduddduuu              -138.210                               1.98
100/010/001  uuduuuuudddd              -119.674                               1.93
100/010/001  ududddudduud              -115.823                               1.96
100/010/001  uuuuuuuuuddd              -106.920                               1.92
100/010/001  ududduuduuud              -106.062                               1.93
100/010/001  uuuuudduuddu              -97.809                                2.01
110/020/001  ddudududduduuduududuudud  -91.873                                2.06
110/020/001  dududuududdudduuudduduud  -91.019                                2.03
100/011/002  dddddddduududuuuuduudddd  -82.115                                1.90
100/010/001  uududddduuuu              -77.253                                1.95
110/020/001  dddduudududuuuuuuuduuddd  -74.868                                1.94
100/011/002  dduududuududuuddudduduuu  -72.464                                1.89

The order that is called the lowest from here on, polymorph S82
uuuuuuuudddd in 100/010/001

Heisenberg fit, E = −Σ J s·s′ over pairs of unit spins within 7.0 Å, polymorph S82: 33 orders, rms energy 78.622 meV, rms miss of an order that is left out 5.003 meV
pair   distance (Å)  pairs a cell  J (meV)         error (meV)
Fe–Fe  6.17–6.17     4             -0.406          0.214
Fe–Fe  6.21–6.21     2             not determined
Fe–Mn  3.43–3.44     4             -7.682          0.215
Fe–Mn  3.86–3.86     4             -2.011          0.219
Fe–Mn  6.22–6.24     4             -0.343          0.131
Fe–V   3.63–3.63     8             -3.428          0.141
Fe–V   6.19–6.21     8             -0.223          0.134
Fe–V   6.24–6.26     8             -0.115          0.088
Mn–Mn  6.17–6.17     4             -0.197          0.194
Mn–Mn  6.19–6.20     2             not determined
Mn–V   3.64–3.65     8             1.590           0.132
Mn–V   6.17–6.19     8             -0.031          0.127
Mn–V   6.25–6.27     6             0.042           0.116
Mn–V   6.28–6.28     2             not determined
V–V    6.17–6.17     4             -0.153          0.203
V–V    6.21–6.23     4             -0.375          0.151

Our DFT code, HSE06, polymorph S82, the lowest order, run in supercell 100/010/001
Crystal: 44 atoms, lattice volume = 1055.387 Å³
Magnetization: 8.0000 μB (204.0000 up, 196.0000 down)
Absolute magnetization: 47.6402 μB (∫|ρ↑−ρ↓|, with the PAW one-centre terms)
E sigma→0 (E₀):  -79777.477266 eV

Our DFT code, HSE06, polymorph S82, a rival (ududduudduud in 100/010/001), run in supercell 100/010/001
Crystal: 44 atoms, lattice volume = 1055.387 Å³
Magnetization: 0.0000 μB (200.0000 up, 200.0000 down)
Absolute magnetization: 47.6223 μB (∫|ρ↑−ρ↓|, with the PAW one-centre terms)
E sigma→0 (E₀):  -79777.475839 eV

That rival above the lowest order, polymorph S82. It is the closest among the orders that fit one supercell with the lowest, kept their moments before the hybrid and differ from it in the fitted pairs' alignments. The hybrid's difference is rounded to a hundredth of a meV
functional  meV a primitive cell
r²SCAN+U    1.973
HSE06       1.430

Classical Monte Carlo on the fitted couplings, without anisotropy, polymorph S82. Those that aren't determined keep the damped fit's own values. The order parameter m is the root of the spins' share in their strongest wavevector, and the other columns are the largest cell's. χ is from the net moment's mean square with nothing subtracted, so in a cell with a net moment it grows with the cell
T (K)  m, 576 spins  m, 1152 spins  m, 2880 spins  C (k_B a spin)  χ (μB/T a spin)  net moment / saturation  wavevector
7.37   0.874         0.875          0.878          1.13            8.86             0.092                    0 0 0
9.79   0.821         0.836          0.836          1.25            5.91             0.086                    0 0 0
12.1   0.779         0.785          0.790          1.03            4.18             0.081                    0 0 0
16.1   0.699         0.709          0.698          1.12            2.36             0.070                    0 0 0
20     0.567         0.593          0.585          1.50            1.3              0.058                    0 0 0
26.4   0.381         0.306          0.221          1.20            0.14             0.020                    0 0 0
35     0.290         0.221          0.153          0.83            0.0418           0.013                    0.083 0 0.5
46.4   0.259         0.191          0.129          0.51            0.0323           0.013                    0.083 0 0.5
57.4   0.246         0.182          0.121          0.39            0.0255           0.013                    0.083 0 0.5

Peaks in that Monte Carlo, polymorph S82
spins  peak of m's variance (K)  maximum of smoothed C (K)  its height (k_B a spin)
576    20.35                     24.6                       1.47
1152   23.61                     24.6                       1.72
2880   24.12                     24.6                       1.64
peak of m's variance for 8 sets of couplings drawn from the fit's errors, each cooled through half as many temperatures, 576 spins (K): 11.07, 20.08, 18.36, 17.09, 23.72, 7.15, 6.91, 20.8
their standard deviation (K): 6.44
m at the lowest temperature (1.45 K), from the smallest cell to the largest: 0.974, 0.977, 0.977
the largest cell's strongest wavevector at the 44 temperatures below the peak: 0 0 0 at 44
its highest m there: 0.977

The lowest order after its own relaxation in r²SCAN+U+D4, polymorph S82
state         atoms  volume (Å³ an atom)  space group  E (eV)       gap (eV)  moments (μB)
lowest order  44     23.894               P1           -79950.7429  1.866     Cl |m| 0.02 to 0.12 V +1.83,+1.83,+1.83,+1.83 Mn +4.49,+4.49,+4.49,+4.49 Fe -4.06,-4.06,-4.06,-4.06


Our DFT code, the lowest of the runs with spin–orbit coupling, polymorph S82. Fully relativistic potentials give this energy a zero of its own.
  R²SCAN+U gives a shell that isn't half full too little orbital moment, in an f shell by several times, so its orbital and total
  moments here are unreliable
Magnetization: |M| = 8.0014 μB,  M = (-0.2864, -7.9952, -0.1296) μB
E sigma→0 (E₀):  -79922.500222 eV
--- Hubbard shell moments (per corrected site; Tr N in electrons; μ in μ_B) ---
  shell 0 (V): Tr N=3.2571  μ_S=(-0.0759, -2.1180, -0.0343)  μ_L=(+0.0010, +0.0370, +0.0008)  μ=(-0.0748, -2.0810, -0.0335)
  shell 1 (V): Tr N=3.2568  μ_S=(-0.0759, -2.1182, -0.0343)  μ_L=(+0.0009, +0.0370, +0.0009)  μ=(-0.0750, -2.0812, -0.0335)
  shell 2 (V): Tr N=3.2564  μ_S=(-0.0759, -2.1188, -0.0343)  μ_L=(+0.0007, +0.0370, -0.0001)  μ=(-0.0752, -2.0818, -0.0344)
  shell 3 (V): Tr N=3.2567  μ_S=(-0.0759, -2.1185, -0.0344)  μ_L=(+0.0012, +0.0370, +0.0009)  μ=(-0.0747, -2.0815, -0.0335)
  shell 4 (Mn): Tr N=5.2197  μ_S=(-0.1697, -4.7370, -0.0768)  μ_L=(-0.0001, -0.0022, -0.0001)  μ=(-0.1698, -4.7392, -0.0769)
  (the other shells' lines are left out)



Our DFT code, high-frequency dielectric tensor by linear response in HSE06, polymorph S82, and the hybrid's share of exact exchange
  3.732    0.002    0.041
  0.002    3.843   -0.000
  0.041   -0.000    3.024
3 / trace = 3 / 10.599 = 0.283
Our DFT code warned that the k-mesh looks too coarse for this response.

On the structure relaxed in r2SCAN+EpsX+D4, polymorph S82 (44 atoms, P1, 23.322 Å³ an atom). The gaps are between the points of a coarse k-mesh, and so are upper limits
method and order                E (eV)        gap (eV)  net moment (μB)  moments (μB)
r2SCAN+EpsX+D4, lowest order    -79947.46919  3.926     8.0              Cl |m| 0.00 to 0.11 V +1.76,+1.76,+1.76,+1.75 Mn +4.51,+4.51,+4.51,+4.51 Fe -4.15,-4.15,-4.15,-4.15
r2SCAN+EpsX+D4, parallel spins  -79947.32509  3.941     48.0             Cl |m| 0.01 to 0.16 V +1.75,+1.75,+1.75,+1.75 Mn +4.51,+4.52,+4.51,+4.51 Fe +4.17,+4.17,+4.17,+4.17
HSE06+D4, lowest order          -79786.53272  2.232     8.0              Cl |m| 0.00 to 0.11 V +1.73,+1.73,+1.73,+1.73 Mn +4.45,+4.46,+4.45,+4.45 Fe -4.04,-4.04,-4.04,-4.04

The lowest order's own cell after that relaxation, and its moments over 0.3 μB, polymorph S82
a =   6.0852  -0.0006   0.0032  (Å; length 6.085)
b =   0.0119   7.2397   0.0003  (Å; length 7.240)
c =   2.0516   0.0020  23.2940  (Å; length 23.384)
element  fractional position   moment (μB)
V        0.2880 0.5405 0.7492  +1.76
V        0.8725 0.5405 0.9991  +1.75
V        0.1266 0.5447 0.2492  +1.75
V        0.7028 0.5401 0.4996  +1.75
Mn       0.2027 0.2734 0.5002  +4.51
Mn       0.7883 0.2741 0.7491  +4.51
Mn       0.6265 0.8114 0.2491  +4.51
Mn       0.3732 0.2741 0.9985  +4.51
Fe       0.7877 0.8077 0.7492  -4.15
Fe       0.2026 0.8071 0.4996  -4.15
Fe       0.3715 0.8074 0.9992  -4.15
Fe       0.6275 0.2781 0.2491  -4.15
